# Ordering by a cluster expansion and Monte Carlo: MgTiH2N

DFT here is VASP in r²SCAN+rVV10.

## The cells

The lattice of MgTiH2N (F3), in its primitive cell (Å, degrees and fractional coordinates), with the shared sites' fillings Mg 0.5, Ti 0.5
R3m; a 3.055, b 3.055, c 21.808, α 90.0, β 94.0, γ 120.0
Mg/Ti 0.863 0.932 0.795
Mg/Ti 0.701 0.851 0.552
N 0.074 0.537 0.611
N 0.653 0.327 0.980
Mg/Ti 0.283 0.642 0.925
Mg/Ti 0.442 0.221 0.663
H 0.926 0.963 0.888
H 0.801 0.901 0.702
H 0.219 0.610 0.829
H 0.508 0.254 0.762
Mg/Ti 0.221 0.110 0.331
Mg/Ti 0.022 0.011 0.034
H 0.384 0.692 0.076
N 0.331 0.166 0.497
Mg/Ti 0.961 0.480 0.441
Mg/Ti 0.787 0.394 0.181
N 0.586 0.793 0.380
H 0.095 0.047 0.142
H 0.856 0.428 0.283
H 0.473 0.737 0.210

The last line of VASP's OSZICAR on the fine mesh, in eV for the primitive cell
O1, 20 atoms: 1 F= -.15726551E+03 E0= -.15725767E+03  d E =-.156710E-01  mag=    -0.0010
O2, 20 atoms: 1 F= -.15706171E+03 E0= -.15704863E+03  d E =-.261499E-01
O3, 20 atoms: 1 F= -.15705830E+03 E0= -.15704844E+03  d E =-.197037E-01
O4, 20 atoms: 1 F= -.15696302E+03 E0= -.15695192E+03  d E =-.221955E-01
O5, 20 atoms: 1 F= -.15690250E+03 E0= -.15689102E+03  d E =-.229657E-01  mag=     0.0055
O6, 20 atoms: 1 F= -.15681020E+03 E0= -.15680260E+03  d E =-.152047E-01
O7, 20 atoms: 1 F= -.15671875E+03 E0= -.15671016E+03  d E =-.171739E-01  mag=     0.0076
O8, 20 atoms: 1 F= -.15651319E+03 E0= -.15650080E+03  d E =-.247795E-01  mag=     0.3794
O9, 20 atoms: 1 F= -.15641782E+03 E0= -.15640748E+03  d E =-.206955E-01  mag=     0.0015
O10, 20 atoms: 1 F= -.15641348E+03 E0= -.15640635E+03  d E =-.142653E-01  mag=     0.9458
O11, 40 atoms: 1 F= -.31259359E+03 E0= -.31257761E+03  d E =-.319611E-01
O12, 40 atoms: 1 F= -.31222096E+03 E0= -.31220861E+03  d E =-.246912E-01  mag=     1.2476
O13, 20 atoms: 1 F= -.15578526E+03 E0= -.15577558E+03  d E =-.193601E-01
O14, 20 atoms: 1 F= -.15578382E+03 E0= -.15577205E+03  d E =-.235484E-01  mag=     0.2200
O15, 20 atoms: 1 F= -.15575782E+03 E0= -.15574763E+03  d E =-.203810E-01  mag=     0.0430

Orderings in DFT, in meV per atom from the lowest. Those without an earlier name are named O with their rank
| Ordering | Atoms | Space group | Volume (Å³/atom) | Gap in r²SCAN+rVV10 (eV) | DFT | Predicted with it left out |
| --- | --- | --- | --- | --- | --- | --- |
| O1 | 20 | R3m | 8.92 | 0.000 | 0.00 | 1.56 |
| O2 | 20 | R3m | 8.92 | 0.000 | 10.45 | 10.07 |
| O3 | 20 | R3m | 9.26 | 0.000 | 10.46 | 24.36 |
| O4 | 20 | R3m | 9.30 | 0.000 | 15.29 | 17.26 |
| O5 | 20 | R3m | 8.71 | 0.000 | 18.33 | 13.97 |
| O6 | 20 | R3m | 8.62 | 0.000 | 22.75 | 19.27 |
| O7 | 20 | Cm | 8.67 | 0.000 | 27.38 | 26.83 |
| O8 | 20 | Cm | 9.69 | 0.000 | 37.84 | 46.56 |
| O9 | 20 | R3m | 9.12 | 0.000 | 42.51 | 41.21 |
| O10 | 20 | Cm | 9.06 | 0.000 | 42.57 | 44.29 |
| O11 | 40 | Cm | 8.74 | 0.000 | 48.44 | 34.28 |
| O12 | 40 | Pm | 8.94 | 0.000 | 57.67 | 61.12 |
| O13 | 20 | R3m | 8.58 | 0.000 | 74.10 | 63.48 |
| O14 | 20 | R3m | 9.11 | 0.000 | 74.28 | 69.15 |
| O15 | 20 | Cm | 8.65 | 0.000 | 75.50 | 85.71 |

## The lowest new orderings as DFT relaxed them

O1: a 3.020, b 3.020, c 22.652, α 86.2, β 86.2, γ 60.0
Mg 0.936 0.936 0.189
Ti 0.848 0.848 0.454
N 0.532 0.532 0.402
N 0.328 0.328 0.013
Ti 0.644 0.644 0.065
Mg 0.217 0.217 0.345
H 0.967 0.967 0.098
H 0.899 0.899 0.302
H 0.616 0.616 0.149
H 0.258 0.258 0.223
Mg 0.109 0.109 0.670
Ti 0.013 0.012 0.960
H 0.690 0.690 0.927
N 0.163 0.163 0.508
Ti 0.479 0.479 0.562
Mg 0.386 0.386 0.839
N 0.795 0.795 0.613
H 0.040 0.040 0.878
H 0.428 0.428 0.714
H 0.731 0.731 0.804
Energy 0.00 meV per atom.

O2: a 3.019, b 3.019, c 22.665, α 86.2, β 93.8, γ 120.0
Mg 0.072 0.931 0.213
Ti 0.149 0.853 0.444
N 0.465 0.538 0.391
N 0.670 0.332 0.008
Mg 0.355 0.647 0.063
Ti 0.780 0.222 0.337
H 0.037 0.965 0.109
H 0.103 0.899 0.306
H 0.395 0.607 0.183
H 0.753 0.250 0.255
Mg 0.888 0.114 0.661
Ti 0.986 0.016 0.956
H 0.308 0.694 0.923
N 0.833 0.169 0.498
Ti 0.518 0.484 0.553
Mg 0.612 0.390 0.835
N 0.202 0.801 0.603
H 0.958 0.044 0.873
H 0.569 0.434 0.704
H 0.267 0.735 0.798
Energy 10.45 meV per atom.

O3: a 3.014, b 3.014, c 23.606, α 86.3, β 86.4, γ 60.0
Ti 0.928 0.928 0.212
Ti 0.855 0.854 0.434
N 0.538 0.538 0.384
N 0.315 0.315 0.053
Ti 0.632 0.633 0.100
Mg 0.222 0.222 0.331
H 0.955 0.955 0.132
H 0.902 0.902 0.291
H 0.605 0.605 0.183
H 0.252 0.253 0.240
Mg 0.119 0.118 0.643
Mg 0.000 0.001 0.995
H 0.680 0.681 0.957
N 0.171 0.171 0.485
Ti 0.487 0.486 0.538
Mg 0.391 0.391 0.822
N 0.805 0.804 0.586
H 0.045 0.045 0.862
H 0.439 0.438 0.682
H 0.737 0.738 0.784
Energy 10.46 meV per atom.

O4: a 3.013, b 3.013, c 23.721, α 86.4, β 86.4, γ 60.0
Mg 0.928 0.928 0.214
Ti 0.855 0.855 0.433
N 0.539 0.539 0.382
N 0.315 0.315 0.052
Ti 0.632 0.632 0.100
Ti 0.223 0.222 0.330
H 0.955 0.955 0.131
H 0.899 0.899 0.301
H 0.605 0.605 0.181
H 0.249 0.249 0.251
Mg 0.119 0.119 0.641
Mg 0.001 0.001 0.995
H 0.680 0.680 0.956
N 0.172 0.171 0.484
Ti 0.487 0.487 0.536
Mg 0.392 0.392 0.821
N 0.805 0.805 0.584
H 0.046 0.046 0.859
H 0.440 0.439 0.680
H 0.738 0.738 0.782
Energy 15.29 meV per atom.

O5: a 3.028, b 3.028, c 22.001, α 86.0, β 93.9, γ 120.0
Ti 0.068 0.933 0.203
Ti 0.147 0.852 0.442
N 0.463 0.537 0.388
N 0.673 0.328 0.018
Mg 0.358 0.643 0.074
Mg 0.777 0.223 0.331
H 0.040 0.962 0.118
H 0.097 0.904 0.289
H 0.392 0.609 0.174
H 0.744 0.256 0.232
Mg 0.887 0.110 0.665
Ti 0.989 0.014 0.964
H 0.311 0.691 0.931
N 0.832 0.167 0.497
Ti 0.517 0.482 0.553
Mg 0.614 0.389 0.840
N 0.201 0.797 0.605
H 0.961 0.042 0.879
H 0.569 0.429 0.709
H 0.269 0.735 0.803
Energy 18.33 meV per atom.

O6: a 3.034, b 3.034, c 21.709, α 94.0, β 94.0, γ 60.0
Mg 0.068 0.068 0.203
Mg 0.147 0.147 0.440
N 0.461 0.461 0.379
N 0.675 0.675 0.021
Ti 0.359 0.359 0.075
Ti 0.776 0.776 0.327
H 0.037 0.037 0.109
H 0.099 0.099 0.293
H 0.388 0.388 0.163
H 0.747 0.747 0.239
Mg 0.890 0.890 0.667
Ti 0.989 0.989 0.966
H 0.311 0.311 0.931
N 0.835 0.835 0.503
Ti 0.519 0.519 0.554
Mg 0.614 0.614 0.839
N 0.203 0.203 0.608
H 0.961 0.961 0.880
H 0.572 0.572 0.714
H 0.269 0.269 0.805
Energy 22.75 meV per atom.

O7: a 3.032, b 3.032, c 21.860, α 86.0, β 86.0, γ 60.0
Ti 0.931 0.931 0.205
Mg 0.853 0.853 0.438
N 0.540 0.540 0.377
N 0.326 0.326 0.020
Mg 0.640 0.641 0.076
Ti 0.224 0.224 0.326
H 0.959 0.959 0.120
H 0.902 0.902 0.292
H 0.607 0.607 0.175
H 0.254 0.254 0.237
Mg 0.112 0.111 0.664
Ti 0.010 0.011 0.965
H 0.688 0.689 0.932
N 0.166 0.166 0.499
Ti 0.485 0.484 0.551
Mg 0.385 0.386 0.840
N 0.798 0.797 0.604
H 0.039 0.039 0.880
H 0.430 0.429 0.709
H 0.731 0.731 0.803
Energy 27.38 meV per atom.

O8: a 3.000, b 3.000, c 24.912, α 86.5, β 86.6, γ 60.0
Mg 0.931 0.930 0.205
Ti 0.844 0.842 0.464
N 0.526 0.524 0.419
N 0.336 0.339 0.991
Mg 0.652 0.654 0.045
Mg 0.211 0.209 0.364
H 0.973 0.975 0.082
H 0.889 0.888 0.328
H 0.609 0.609 0.169
H 0.252 0.251 0.242
Ti 0.114 0.110 0.658
Ti 0.018 0.021 0.945
H 0.695 0.698 0.914
N 0.161 0.158 0.514
Ti 0.478 0.475 0.564
Mg 0.387 0.391 0.834
N 0.796 0.792 0.612
H 0.043 0.046 0.869
H 0.434 0.430 0.697
H 0.732 0.737 0.799
Energy 37.84 meV per atom.

O9: a 3.008, b 3.008, c 23.356, α 86.3, β 86.3, γ 60.0
Mg 0.932 0.931 0.201
Ti 0.840 0.840 0.479
N 0.523 0.523 0.430
N 0.341 0.340 0.975
Mg 0.655 0.654 0.033
Mg 0.209 0.209 0.372
H 0.975 0.974 0.072
H 0.889 0.888 0.333
H 0.612 0.610 0.163
H 0.252 0.251 0.241
Mg 0.103 0.104 0.688
Ti 0.024 0.023 0.927
H 0.703 0.701 0.893
N 0.155 0.156 0.532
Ti 0.471 0.472 0.584
Ti 0.396 0.398 0.807
N 0.787 0.788 0.635
H 0.051 0.052 0.842
H 0.422 0.424 0.728
H 0.738 0.740 0.781
Energy 42.51 meV per atom.

O10: a 3.020, b 3.020, c 23.006, α 86.3, β 86.3, γ 60.0
Mg 0.928 0.928 0.213
Ti 0.854 0.852 0.440
N 0.538 0.536 0.389
N 0.327 0.329 0.011
Mg 0.642 0.644 0.066
Ti 0.222 0.220 0.336
H 0.961 0.963 0.110
H 0.898 0.898 0.304
H 0.604 0.605 0.184
H 0.248 0.248 0.255
Ti 0.118 0.114 0.654
Ti 0.010 0.013 0.960
H 0.687 0.691 0.927
N 0.171 0.168 0.491
Mg 0.486 0.483 0.547
Mg 0.382 0.386 0.842
N 0.800 0.796 0.608
H 0.037 0.041 0.878
H 0.438 0.432 0.697
H 0.727 0.732 0.804
Energy 42.57 meV per atom.

O11: a 3.038, b 5.317, c 21.699, α 92.1, β 94.0, γ 90.0
Ti 0.395 0.471 0.790
Ti 0.277 0.430 0.555
N 0.807 0.291 0.613
N 0.484 0.147 0.967
Mg 0.957 0.324 0.914
Mg 0.334 0.114 0.667
H 0.438 0.490 0.875
H 0.352 0.456 0.704
H 0.909 0.306 0.819
H 0.381 0.129 0.763
Mg 0.164 0.081 0.328
Ti 0.013 0.997 0.025
H 0.033 0.319 0.065
N 0.250 0.112 0.500
Ti 0.722 0.266 0.444
Mg 0.573 0.183 0.146
N 0.194 0.419 0.388
H 0.056 0.963 0.113
H 0.644 0.264 0.288
H 0.095 0.323 0.191
Ti 0.896 0.966 0.792
Mg 0.778 0.937 0.557
N 0.308 0.758 0.617
N 0.984 0.673 0.967
Ti 0.459 0.830 0.918
Ti 0.833 0.612 0.666
H 0.939 0.975 0.878
H 0.853 0.949 0.706
H 0.412 0.805 0.824
H 0.879 0.631 0.758
Ti 0.671 0.587 0.342
Mg 0.512 0.495 0.024
H 0.528 0.849 0.057
N 0.751 0.580 0.502
Mg 0.223 0.769 0.446
Mg 0.087 0.680 0.174
N 0.692 0.910 0.383
H 0.563 0.545 0.126
H 0.143 0.694 0.287
H 0.600 0.889 0.200
Energy 48.44 meV per atom.

O12: a 3.038, b 5.306, c 22.258, α 94.6, β 90.0, γ 90.0
Ti 0.000 0.068 0.216
Ti 0.000 0.152 0.441
N 0.000 0.459 0.389
N 0.500 0.181 0.042
Ti 0.000 0.369 0.084
Ti 0.500 0.278 0.335
H 0.000 0.032 0.133
H 0.000 0.103 0.304
H 0.000 0.378 0.181
H 0.500 0.242 0.250
Mg 0.500 0.398 0.665
Mg 0.500 0.481 0.979
H 0.000 0.296 0.938
N 0.500 0.322 0.499
Ti 0.500 0.032 0.550
Ti 0.500 0.096 0.784
N 0.000 0.194 0.611
H 0.500 0.410 0.835
H 0.500 0.059 0.703
H 0.000 0.266 0.759
Mg 0.500 0.566 0.215
Mg 0.500 0.646 0.447
N 0.500 0.964 0.390
N 0.000 0.653 0.039
Mg 0.500 0.856 0.091
Ti 0.000 0.781 0.338
H 0.500 0.530 0.127
H 0.500 0.599 0.305
H 0.500 0.900 0.188
H 0.000 0.757 0.252
Ti 0.000 0.894 0.658
Mg 0.000 0.980 0.982
H 0.500 0.803 0.938
N 0.000 0.855 0.502
Mg 0.000 0.521 0.554
Mg 0.000 0.606 0.803
N 0.500 0.728 0.614
H 0.000 0.985 0.831
H 0.000 0.587 0.701
H 0.500 0.758 0.770
Energy 57.67 meV per atom.

O13: a 3.043, b 3.043, c 21.469, α 90.0, β 94.1, γ 120.0
Mg 0.130 0.065 0.195
Ti 0.291 0.145 0.436
N 0.918 0.459 0.377
N 0.342 0.671 0.013
Ti 0.712 0.356 0.068
Ti 0.547 0.774 0.321
H 0.068 0.034 0.102
H 0.192 0.096 0.289
H 0.771 0.386 0.157
H 0.488 0.744 0.233
Mg 0.777 0.889 0.666
Ti 0.972 0.986 0.957
H 0.615 0.308 0.923
N 0.656 0.828 0.484
Mg 0.038 0.519 0.558
Mg 0.214 0.607 0.821
N 0.408 0.204 0.612
H 0.915 0.957 0.872
H 0.148 0.574 0.722
H 0.533 0.266 0.799
Energy 74.10 meV per atom.

O14: a 3.021, b 3.021, c 23.112, α 86.2, β 86.3, γ 60.0
Mg 0.933 0.934 0.197
Ti 0.844 0.845 0.463
N 0.529 0.528 0.412
N 0.322 0.325 0.026
Ti 0.639 0.642 0.076
Mg 0.214 0.214 0.356
H 0.962 0.964 0.108
H 0.895 0.895 0.313
H 0.612 0.614 0.158
H 0.255 0.256 0.232
Ti 0.109 0.107 0.674
Mg 0.008 0.011 0.969
H 0.688 0.692 0.928
N 0.163 0.161 0.512
Mg 0.477 0.476 0.569
Ti 0.405 0.401 0.789
N 0.791 0.789 0.628
H 0.058 0.055 0.828
H 0.430 0.428 0.710
H 0.745 0.741 0.768
Energy 74.28 meV per atom.

O15: a 3.047, b 3.047, c 21.583, α 86.0, β 86.0, γ 60.1
Ti 0.934 0.934 0.196
Mg 0.853 0.852 0.442
N 0.538 0.538 0.385
N 0.325 0.326 0.020
Ti 0.641 0.641 0.072
Mg 0.221 0.221 0.334
H 0.963 0.963 0.107
H 0.906 0.906 0.279
H 0.611 0.611 0.164
H 0.258 0.257 0.226
Mg 0.107 0.108 0.672
Ti 0.011 0.011 0.963
H 0.688 0.689 0.930
N 0.163 0.162 0.511
Ti 0.491 0.486 0.559
Mg 0.387 0.388 0.833
N 0.792 0.792 0.616
H 0.039 0.039 0.878
H 0.423 0.424 0.724
H 0.730 0.731 0.804
Energy 75.50 meV per atom.

## Every temperature

Canonical Monte Carlo (mchammer), cooling 16 boxes of 12×12×2 cells with 2304 shared sites, for about 68 kept sweeps at each temperature. Energies are from the lowest ordering in DFT, and ± is the standard error over the boxes. Vibrations are left out. The random limit has 77.02 meV per atom (± 4.16 over refits, for its height over the lowest ordering's fitted energy), and an entropy of 0.2773 k per atom, from which the rest is integrated. Its error grows on cooling, and can take it below zero
| T (K) | Energy (meV/atom) | Heat capacity (k per shared site) | Entropy (k/atom) | Free energy (meV/atom) |
| --- | --- | --- | --- | --- |
| 40000 | 71.61 ± 0.13 | 0.004 ± 0.000 | 0.2765 | −881.37 |
| 16000 | 64.53 ± 0.08 | 0.020 ± 0.001 | 0.2729 | −311.71 |
| 9000 | 56.28 ± 0.11 | 0.047 ± 0.002 | 0.2646 | −148.91 |
| 6000 | 47.84 ± 0.13 | 0.112 ± 0.008 | 0.2510 | −81.92 |
| 4000 | 37.15 ± 0.07 | 0.162 ± 0.015 | 0.2251 | −40.45 |
| 3000 | 29.49 ± 0.09 | 0.241 ± 0.015 | 0.1992 | −22.00 |
| 2400 | 23.51 ± 0.09 | 0.257 ± 0.019 | 0.1732 | −12.30 |
| 2000 | 18.65 ± 0.07 | 0.291 ± 0.023 | 0.1473 | −6.74 |
| 1897 | 17.22 ± 0.06 | 0.345 ± 0.021 | 0.1388 | −5.47 |
| 1824 | 16.26 ± 0.08 | 0.393 ± 0.026 | 0.1328 | −4.61 |
| 1751 | 15.30 ± 0.05 | 0.393 ± 0.032 | 0.1266 | −3.80 |
| 1700 | 14.45 ± 0.07 | 0.456 ± 0.043 | 0.1209 | −3.25 |
| 1605 | 12.96 ± 0.07 | 0.436 ± 0.027 | 0.1104 | −2.31 |
| 1532 | 11.46 ± 0.09 | 0.517 ± 0.044 | 0.0993 | −1.65 |
| 1450 | 9.47 ± 0.09 | 0.446 ± 0.030 | 0.0838 | −1.00 |
| 1386 | 8.14 ± 0.11 | 0.516 ± 0.060 | 0.0729 | −0.57 |
| 1313 | 6.59 ± 0.11 | 0.588 ± 0.084 | 0.0596 | −0.15 |
| 1240 | 5.06 ± 0.12 | 0.375 ± 0.057 | 0.0456 | 0.18 |
| 1200 | 4.45 ± 0.16 | 0.289 ± 0.047 | 0.0398 | 0.33 |
| 1167 | 3.64 ± 0.13 | 0.258 ± 0.039 | 0.0318 | 0.43 |
| 1050 | 2.38 ± 0.09 | 0.105 ± 0.021 | 0.0186 | 0.69 |
| 900 | 1.78 ± 0.07 | 0.062 ± 0.010 | 0.0115 | 0.89 |
| 780 | 1.41 ± 0.05 | 0.014 ± 0.004 | 0.0063 | 0.98 |
| 680 | 1.24 ± 0.03 | 0.012 ± 0.004 | 0.0035 | 1.03 |
| 600 | 1.10 ± 0.02 | 0.009 ± 0.003 | 0.0011 | 1.04 |
| 520 | 1.06 ± 0.02 | 0.004 ± 0.003 | 0.0002 | 1.05 |
| 450 | 1.04 ± 0.02 | 0.000 ± 0.000 | −0.0003 | 1.05 |
| 390 | 1.03 ± 0.01 | 0.000 ± 0.000 | −0.0006 | 1.05 |
| 340 | 1.02 ± 0.01 | 0.000 ± 0.000 | −0.0009 | 1.04 |
| 300 | 1.01 ± 0.01 | 0.004 ± 0.003 | −0.0011 | 1.04 |
| 260 | 1.00 ± 0.01 | 0.004 ± 0.004 | −0.0018 | 1.04 |
| 225 | 0.98 ± 0.01 | 0.007 ± 0.007 | −0.0026 | 1.03 |
| 195 | 0.98 ± 0.01 | 0.000 ± 0.000 | −0.0028 | 1.02 |
| 170 | 0.98 ± 0.01 | 0.000 ± 0.000 | −0.0028 | 1.02 |
| 145 | 0.98 ± 0.01 | 0.000 ± 0.000 | −0.0028 | 1.01 |
| 125 | 0.96 ± 0.01 | 0.025 ± 0.025 | −0.0037 | 1.00 |
| 105 | 0.96 ± 0.01 | 0.000 ± 0.000 | −0.0040 | 1.00 |
| 90 | 0.95 ± 0.01 | 0.000 ± 0.000 | −0.0049 | 0.99 |
| 75 | 0.95 ± 0.01 | 0.017 ± 0.017 | −0.0058 | 0.99 |
| 62 | 0.95 ± 0.01 | 0.000 ± 0.000 | −0.0059 | 0.98 |
| 50 | 0.94 ± 0.01 | 0.055 ± 0.055 | −0.0073 | 0.97 |
| 40 | 0.94 ± 0.01 | 0.226 ± 0.226 | −0.0086 | 0.97 |

Order of Mg/Ti in those boxes. α is the Warren–Cowley parameter of a shell, with its number of neighbours: negative where unlike neighbours are commoner than by chance. The strongest wave's share of the occupations' variance, and the correlation beyond a quarter of the box along each axis (a root mean square), are near 0 without long-range order. Both leave out the order that comes from each element's preference for kinds of site, which the next table has, so they are also 0 in a crystal that is fully ordered in that way
| T (K) | α at 3.03 Å (9) | α at 3.34 Å (1.5) | α at 3.68 Å (1.5) | α at 4.27 Å (3) | α at 4.53 Å (1.5) | Strongest wave | Far along a | Far along b | Far along c |
| --- | --- | --- | --- | --- | --- | --- | --- | --- | --- |
| 40000 | −0.005 | 0.002 | −0.001 | −0.007 | −0.006 | 0.015 | 0.02 | 0.02 | 0.02 |
| 16000 | 0.002 | 0.006 | 0.017 | −0.015 | −0.007 | 0.015 | 0.02 | 0.02 | 0.02 |
| 9000 | 0.025 | 0.015 | 0.033 | −0.025 | −0.011 | 0.015 | 0.02 | 0.02 | 0.02 |
| 6000 | 0.061 | 0.018 | 0.057 | −0.028 | −0.012 | 0.014 | 0.02 | 0.02 | 0.03 |
| 4000 | 0.121 | 0.033 | 0.074 | −0.047 | −0.015 | 0.013 | 0.02 | 0.02 | 0.02 |
| 3000 | 0.176 | 0.048 | 0.055 | −0.064 | −0.018 | 0.013 | 0.02 | 0.02 | 0.02 |
| 2400 | 0.228 | 0.074 | −0.005 | −0.086 | −0.004 | 0.012 | 0.02 | 0.02 | 0.02 |
| 2000 | 0.278 | 0.121 | −0.045 | −0.109 | 0.027 | 0.013 | 0.02 | 0.02 | 0.02 |
| 1897 | 0.297 | 0.136 | −0.048 | −0.113 | 0.037 | 0.013 | 0.02 | 0.02 | 0.02 |
| 1824 | 0.312 | 0.145 | −0.044 | −0.112 | 0.047 | 0.014 | 0.02 | 0.02 | 0.02 |
| 1751 | 0.326 | 0.156 | −0.045 | −0.116 | 0.058 | 0.015 | 0.02 | 0.02 | 0.02 |
| 1700 | 0.343 | 0.161 | −0.041 | −0.114 | 0.067 | 0.015 | 0.02 | 0.02 | 0.02 |
| 1605 | 0.370 | 0.175 | −0.035 | −0.113 | 0.084 | 0.017 | 0.02 | 0.02 | 0.02 |
| 1532 | 0.401 | 0.183 | −0.028 | −0.109 | 0.101 | 0.020 | 0.02 | 0.02 | 0.02 |
| 1450 | 0.445 | 0.184 | −0.018 | −0.101 | 0.119 | 0.027 | 0.03 | 0.03 | 0.03 |
| 1386 | 0.476 | 0.173 | −0.012 | −0.090 | 0.118 | 0.022 | 0.02 | 0.02 | 0.02 |
| 1313 | 0.514 | 0.149 | −0.007 | −0.074 | 0.106 | 0.017 | 0.02 | 0.02 | 0.02 |
| 1240 | 0.557 | 0.112 | −0.003 | −0.052 | 0.083 | 0.010 | 0.01 | 0.01 | 0.01 |
| 1200 | 0.576 | 0.090 | −0.002 | −0.041 | 0.068 | 0.007 | 0.01 | 0.01 | 0.01 |
| 1167 | 0.599 | 0.062 | −0.001 | −0.027 | 0.046 | 0.004 | 0.00 | 0.01 | 0.00 |
| 1050 | 0.634 | 0.023 | 0.000 | −0.009 | 0.017 | 0.001 | 0.00 | 0.00 | 0.00 |
| 900 | 0.647 | 0.011 | 0.000 | −0.004 | 0.008 | 0.001 | 0.00 | 0.00 | 0.00 |
| 780 | 0.656 | 0.005 | 0.000 | −0.002 | 0.003 | 0.000 | 0.00 | 0.00 | 0.00 |
| 680 | 0.660 | 0.001 | 0.000 | 0.000 | 0.001 | 0.000 | 0.00 | 0.00 | 0.00 |
| 600 | 0.663 | 0.000 | 0.000 | 0.000 | 0.000 | 0.000 | 0.00 | 0.00 | 0.00 |
| 520 | 0.664 | 0.000 | 0.000 | 0.000 | 0.000 | 0.000 | 0.00 | 0.00 | 0.00 |
| 450 | 0.664 | 0.000 | 0.000 | 0.000 | 0.000 | 0.000 | 0.00 | 0.00 | 0.00 |
| 390 | 0.664 | 0.000 | 0.000 | 0.000 | 0.000 | 0.000 | 0.00 | 0.00 | 0.00 |
| 340 | 0.664 | 0.000 | 0.000 | 0.000 | 0.000 | 0.000 | 0.00 | 0.00 | 0.00 |
| 300 | 0.665 | 0.000 | 0.000 | 0.000 | 0.000 | 0.000 | 0.00 | 0.00 | 0.00 |
| 260 | 0.665 | 0.000 | 0.000 | 0.000 | 0.000 | 0.000 | 0.00 | 0.00 | 0.00 |
| 225 | 0.665 | 0.000 | 0.000 | 0.000 | 0.000 | 0.000 | 0.00 | 0.00 | 0.00 |
| 195 | 0.665 | 0.000 | 0.000 | 0.000 | 0.000 | 0.000 | 0.00 | 0.00 | 0.00 |
| 170 | 0.665 | 0.000 | 0.000 | 0.000 | 0.000 | 0.000 | 0.00 | 0.00 | 0.00 |
| 145 | 0.665 | 0.000 | 0.000 | 0.000 | 0.000 | 0.000 | 0.00 | 0.00 | 0.00 |
| 125 | 0.666 | 0.000 | 0.000 | 0.000 | 0.000 | 0.000 | 0.00 | 0.00 | 0.00 |
| 105 | 0.666 | 0.000 | 0.000 | 0.000 | 0.000 | 0.000 | 0.00 | 0.00 | 0.00 |
| 90 | 0.666 | 0.000 | 0.000 | 0.000 | 0.000 | 0.000 | 0.00 | 0.00 | 0.00 |
| 75 | 0.666 | 0.000 | 0.000 | 0.000 | 0.000 | 0.000 | 0.00 | 0.00 | 0.00 |
| 62 | 0.666 | 0.000 | 0.000 | 0.000 | 0.000 | 0.000 | 0.00 | 0.00 | 0.00 |
| 50 | 0.666 | 0.000 | 0.000 | 0.000 | 0.000 | 0.000 | 0.00 | 0.00 | 0.00 |
| 40 | 0.666 | 0.000 | 0.000 | 0.000 | 0.000 | 0.000 | 0.00 | 0.00 | 0.00 |

The three sizes side by side, as 6×6×1 / 6×12×1 / 12×12×2 cells, with about 2667 / 541 / 68 kept sweeps at each temperature. A larger box whose energy stays above a smaller one's may have fallen out of equilibrium, and its entropy is then too high
| T (K) | Energy (meV/atom) | Heat capacity (k per shared site) | Strongest wave of Mg/Ti |
| --- | --- | --- | --- |
| 40000 | 71.57 / 71.49 / 71.61 | 0.00 / 0.00 / 0.00 | 0.10 / 0.05 / 0.02 |
| 16000 | 64.39 / 64.36 / 64.53 | 0.02 / 0.02 / 0.02 | 0.09 / 0.05 / 0.01 |
| 9000 | 56.24 / 56.35 / 56.28 | 0.06 / 0.06 / 0.05 | 0.09 / 0.05 / 0.01 |
| 6000 | 47.75 / 47.79 / 47.84 | 0.12 / 0.11 / 0.11 | 0.09 / 0.05 / 0.01 |
| 4000 | 37.16 / 37.19 / 37.15 | 0.19 / 0.19 / 0.16 | 0.08 / 0.05 / 0.01 |
| 3000 | 29.47 / 29.48 / 29.49 | 0.27 / 0.25 / 0.24 | 0.08 / 0.04 / 0.01 |
| 2400 | 23.49 / 23.35 / 23.51 | 0.33 / 0.33 / 0.26 | 0.07 / 0.04 / 0.01 |
| 2000 | 18.73 / 18.73 / 18.65 | 0.35 / 0.35 / 0.29 | 0.07 / 0.04 / 0.01 |
| 1897 | 17.51 / 17.46 / 17.22 | 0.37 / 0.35 / 0.35 | 0.07 / 0.04 / 0.01 |
| 1824 | 16.73 / 16.50 / 16.26 | 0.37 / 0.39 / 0.39 | 0.07 / 0.04 / 0.01 |
| 1751 | 15.67 / 15.49 / 15.30 | 0.39 / 0.40 / 0.39 | 0.07 / 0.04 / 0.01 |
| 1700 | 14.98 / 14.68 / 14.45 | 0.42 / 0.45 / 0.46 | 0.07 / 0.04 / 0.02 |
| 1605 | 13.46 / 13.18 / 12.96 | 0.49 / 0.51 / 0.44 | 0.06 / 0.04 / 0.02 |
| 1532 | 12.05 / 11.50 / 11.46 | 0.64 / 0.64 / 0.52 | 0.06 / 0.04 / 0.02 |
| 1450 | 9.54 / 9.87 / 9.47 | 1.02 / 0.72 / 0.45 | 0.05 / 0.04 / 0.03 |
| 1386 | 7.38 / 8.12 / 8.14 | 0.95 / 0.81 / 0.52 | 0.03 / 0.03 / 0.02 |
| 1313 | 5.11 / 6.01 / 6.59 | 0.79 / 0.81 / 0.59 | 0.02 / 0.02 / 0.02 |
| 1240 | 3.78 / 4.24 / 5.06 | 0.53 / 0.51 / 0.38 | 0.01 / 0.01 / 0.01 |
| 1200 | 3.07 / 3.45 / 4.45 | 0.37 / 0.36 / 0.29 | 0.01 / 0.01 / 0.01 |
| 1167 | 2.76 / 3.04 / 3.64 | 0.31 / 0.32 / 0.26 | 0.01 / 0.01 / 0.00 |
| 1050 | 1.75 / 2.11 / 2.38 | 0.16 / 0.16 / 0.10 | 0.00 / 0.00 / 0.00 |
| 900 | 1.12 / 1.24 / 1.78 | 0.06 / 0.06 / 0.06 | 0.00 / 0.00 / 0.00 |
| 780 | 0.97 / 1.14 / 1.41 | 0.02 / 0.05 / 0.01 | 0.00 / 0.00 / 0.00 |
| 680 | 0.91 / 0.94 / 1.24 | 0.00 / 0.01 / 0.01 | 0.00 / 0.00 / 0.00 |
| 600 | 0.91 / 0.91 / 1.10 | 0.00 / 0.00 / 0.01 | 0.00 / 0.00 / 0.00 |
| 520 | 0.91 / 0.93 / 1.06 | 0.00 / 0.01 / 0.00 | 0.00 / 0.00 / 0.00 |
| 450 | 0.91 / 0.91 / 1.04 | 0.00 / 0.00 / 0.00 | 0.00 / 0.00 / 0.00 |
| 390 | 0.91 / 0.91 / 1.03 | 0.00 / 0.00 / 0.00 | 0.00 / 0.00 / 0.00 |
| 340 | 0.91 / 0.91 / 1.02 | 0.00 / 0.00 / 0.00 | 0.00 / 0.00 / 0.00 |
| 300 | 0.91 / 0.91 / 1.01 | 0.00 / 0.00 / 0.00 | 0.00 / 0.00 / 0.00 |
| 260 | 0.91 / 0.91 / 1.00 | 0.00 / 0.00 / 0.00 | 0.00 / 0.00 / 0.00 |
| 225 | 0.91 / 0.91 / 0.98 | 0.00 / 0.00 / 0.01 | 0.00 / 0.00 / 0.00 |
| 195 | 0.91 / 0.91 / 0.98 | 0.00 / 0.00 / 0.00 | 0.00 / 0.00 / 0.00 |
| 170 | 0.91 / 0.91 / 0.98 | 0.00 / 0.00 / 0.00 | 0.00 / 0.00 / 0.00 |
| 145 | 0.91 / 0.91 / 0.98 | 0.00 / 0.00 / 0.00 | 0.00 / 0.00 / 0.00 |
| 125 | 0.91 / 0.91 / 0.96 | 0.00 / 0.00 / 0.03 | 0.00 / 0.00 / 0.00 |
| 105 | 0.91 / 0.91 / 0.96 | 0.00 / 0.00 / 0.00 | 0.00 / 0.00 / 0.00 |
| 90 | 0.91 / 0.91 / 0.95 | 0.00 / 0.00 / 0.00 | 0.00 / 0.00 / 0.00 |
| 75 | 0.91 / 0.91 / 0.95 | 0.00 / 0.00 / 0.02 | 0.00 / 0.00 / 0.00 |
| 62 | 0.91 / 0.91 / 0.95 | 0.00 / 0.00 / 0.00 | 0.00 / 0.00 / 0.00 |
| 50 | 0.91 / 0.91 / 0.94 | 0.00 / 0.00 / 0.06 | 0.00 / 0.00 / 0.00 |
| 40 | 0.91 / 0.91 / 0.94 | 0.00 / 0.00 / 0.23 | 0.00 / 0.00 / 0.00 |
